# A pull to the peak of the stress for S6: CoSn4S2N2O12

Its self-consistent runs, the preliminary ones and those for corrections included. Energies and band edges depend on the cutoff and k-points, and different programs and functionals share no zero. A gap that is reported also takes in k-points off these meshes
| Program | Functional | Cutoff (eV) | Cell | Å³/atom | k-points | Energy (eV) | Band edges on its mesh (eV) | Pressure (GPa) | Largest force (eV/Å) |
| --- | --- | --- | --- | --- | --- | --- | --- | --- | --- |
| Our DFT code | r2scan+rvv10 (spin) | 500 | Co2Sn8N4S4O24 | 14.040 | 10 | −77348.24710 | 6.5031 7.0710 | −0.245 | 0.4886 |
| Our DFT code | r2scan+rvv10 (spin) | 500 | Co2Sn8N4S4O24 | 13.994 | 20 | −77348.26082 | 6.5779 7.1192 | 0.001 | 0.0031 |
| Our DFT code | r2scan+rvv10 (spin) | 500 | Co2Sn8N4S4O24 | 13.994 | 52 | −77348.26081 | 6.5779 7.1192 | 0.001 | 0.0030 |
| Our DFT code | r2scan+rvv10 (spin) | 500 | Co2Sn8N4S4O24 | 13.994 | 38 | −77348.26080 | 6.5779 7.1192 | 0.001 | 0.0031 |
| Our DFT code | r2scan+rvv10 (spin) | 500 | Co2Sn8N4S4O24 | 14.055 | 32 | −77348.22859 | 6.4952 7.0210 | −0.598 | 0.0011 |
| Our DFT code | r2scan+rvv10 (spin) | 500 | Co2Sn8N4S4O24 | 14.196 | 32 | −77348.21266 | 6.3546 6.8780 | −1.000 | 0.0009 |
| Our DFT code | r2scan+rvv10 (spin) | 500 | Co2Sn8N4S4O24 | 14.196 | 32 | −77348.22400 | 6.3683 6.8812 | −0.734 | 0.0012 |
| Our DFT code | r2scan+rvv10 (spin) | 500 | Co2Sn8N4S4O24 | 14.054 | 32 | −77348.22650 | 6.5000 7.0225 | −0.544 | 0.0020 |
| Our DFT code | r2scan+rvv10 (spin) | 500 | Co2Sn8N4S4O24 | 14.054 | 32 | −77348.22745 | 6.4974 7.0220 | −0.597 | 0.0014 |
| Our DFT code | r2scan+rvv10 (spin) | 500 | Co2Sn8N4S4O24 | 14.054 | 32 | −77348.21008 | 6.5001 7.0201 | −0.601 | 0.0016 |
| Our DFT code | r2scan+rvv10 (spin) | 500 | Co2Sn8N4S4O24 | 14.044 | 32 | −77348.22868 | 6.5060 7.0327 | −0.582 | 0.0013 |
| Our DFT code | r2scan+rvv10 (spin) | 500 | Co2Sn8N4S4O24 | 14.183 | 32 | −77347.77835 | 6.2937 6.7852 | −2.139 | 0.0014 |
| Our DFT code | r2scan+rvv10 (spin) | 500 | Co2Sn8N4S4O24 | 14.191 | 32 | −77347.77839 | 6.2862 6.7774 | −2.151 | 0.0010 |
| Our DFT code | r2scan+rvv10 (spin) | 500 | Co2Sn8N4S4O24 | 14.366 | 32 | −77346.49159 | 6.0060 6.4784 | −3.817 | 0.0126 |
| Our DFT code | r2scan+rvv10 (spin) | 500 | Co2Sn8N4S4O24 | 14.518 | 32 | −77344.61929 | 5.7532 6.2374 | −5.040 | 0.0104 |
| Our DFT code | r2scan+rvv10 (spin) | 500 | Co2Sn8N4S4O24 | 14.565 | 32 | −77344.62103 | 5.7122 6.1955 | −5.104 | 0.0041 |
| Our DFT code | r2scan+rvv10 (spin) | 500 | Co2Sn8N4S4O24 | 14.595 | 32 | −77344.62194 | 5.6853 6.1680 | −5.143 | 0.0084 |
| Our DFT code | r2scan+rvv10 (spin) | 500 | Co2Sn8N4S4O24 | 14.577 | 32 | −77344.62170 | 5.7027 6.1849 | −5.121 | 0.0101 |
| Our DFT code | r2scan+rvv10 (spin) | 500 | Co2Sn8N4S4O24 | 14.766 | 32 | −77342.42612 | 5.4709 5.9793 | −6.074 | 0.0937 |
| Our DFT code | r2scan+rvv10 (spin) | 500 | Co2Sn8N4S4O24 | 14.766 | 32 | −77342.43328 | 5.4690 5.9868 | −6.054 | 0.0098 |
| Our DFT code | r2scan+rvv10 (spin) | 500 | Co2Sn8N4S4O24 | 14.647 | 32 | −77342.44908 | 5.5761 6.0970 | −6.000 | 0.0064 |
| Our DFT code | r2scan+rvv10 (spin) | 500 | Co2Sn8N4S4O24 | 14.588 | 32 | −77342.45047 | 5.6262 6.1542 | −5.978 | 0.0110 |
| Our DFT code | r2scan+rvv10 (spin) | 500 | Co2Sn8N4S4O24 | 14.554 | 32 | −77341.17106 | 5.4068 6.1060 | −1.498 | 0.5550 |
| Our DFT code | r2scan+rvv10 (spin) | 500 | Co2Sn8N4S4O24 | 14.554 | 32 | −77342.06741 | 5.4104 6.2552 | −0.037 | 0.0102 |
| Our DFT code | r2scan+rvv10 (spin) | 500 | Co2Sn8N4S4O24 | 14.543 | 32 | −77342.28777 | 5.4063 6.2899 | −0.779 | 0.0092 |
| Our DFT code | r2scan+rvv10 (spin) | 500 | Co2Sn8N4S4O24 | 14.668 | 32 | −77342.32183 | 5.3336 6.1789 | −1.270 | 0.0133 |
| Our DFT code | r2scan+rvv10 (spin) | 500 | Co2Sn8N4S4O24 | 14.592 | 32 | −77342.14782 | 5.3326 6.1866 | −1.554 | 0.0114 |
| Our DFT code | r2scan+rvv10 (spin) | 500 | Co2Sn8N4S4O24 | 14.328 | 32 | −77342.16495 | 5.5919 6.4318 | −1.504 | 0.0096 |
| Our DFT code | r2scan+rvv10 (spin) | 500 | Co2Sn8N4S4O24 | 14.320 | 32 | −77342.17338 | 5.6119 6.4378 | −1.502 | 0.0080 |
| Our DFT code | r2scan+rvv10 (spin) | 500 | Co2Sn8N4S4O24 | 14.201 | 32 | −77342.17788 | 5.7605 6.5509 | −1.440 | 0.0076 |
| Our DFT code | r2scan+rvv10 (spin) | 500 | Co2Sn8N4S4O24 | 14.255 | 32 | −77342.17701 | 5.7044 6.4952 | −1.438 | 0.0073 |
| Our DFT code | r2scan+rvv10 (spin) | 500 | Co2Sn8N4S4O24 | 14.242 | 32 | −77342.17805 | 5.7131 6.5065 | −1.434 | 0.0129 |
| Our DFT code | r2scan+rvv10 (spin) | 500 | Co2Sn8N4S4O24 | 14.230 | 32 | −77342.17828 | 5.7262 6.5176 | −1.417 | 0.0125 |
| Our DFT code | r2scan+rvv10 (spin) | 500 | Co2Sn8N4S4O24 | 14.588 | 32 | −77343.52576 | 5.6493 6.1524 | −5.545 | 0.2968 |
| Our DFT code | r2scan+rvv10 (spin) | 500 | Co2Sn8N4S4O24 | 14.588 | 32 | −77343.60712 | 5.6752 6.1798 | −5.646 | 0.0077 |
| Our DFT code | r2scan+rvv10 (spin) | 500 | Co2Sn8N4S4O24 | 14.518 | 32 | −77343.61171 | 5.7380 6.2445 | −5.605 | 0.0095 |
| Our DFT code | r2scan+rvv10 (spin) | 500 | Co2Sn8N4S4O24 | 14.505 | 32 | −77343.61191 | 5.7486 6.2574 | −5.611 | 0.0097 |
| Our DFT code | r2scan+rvv10 (spin) | 500 | Co2Sn8N4S4O24 | 14.576 | 32 | −77341.22287 | 5.6000 6.1496 | −6.120 | 0.0100 |
| Our DFT code | r2scan+rvv10 (spin) | 500 | Co2Sn8N4S4O24 | 14.820 | 32 | −77341.99868 | 5.1865 6.0078 | −2.608 | 0.3020 |
| Our DFT code | r2scan+rvv10 (spin) | 500 | Co2Sn8N4S4O24 | 14.820 | 32 | −77342.02874 | 5.2707 6.0215 | −2.739 | 0.0042 |
| Our DFT code | r2scan+rvv10 (spin) | 500 | Co2Sn8N4S4O24 | 15.210 | 32 | −77342.47847 |  | −1.375 | 0.5869 |
| Our DFT code | r2scan+rvv10 (spin) | 500 | Co2Sn8N4S4O24 | 15.210 | 32 | −77342.89023 | 5.2747 5.8832 | −0.979 | 1.1029 |
| Our DFT code | r2scan+rvv10 (spin) | 500 | Co2Sn8N4S4O24 | 15.210 | 32 | −77343.03698 | 5.2920 5.8814 | −0.650 | 0.0076 |
| Our DFT code | r2scan+rvv10 (spin) | 500 | Co2Sn8N4S4O24 | 15.702 | 32 | −77343.16525 | 4.9368 5.5316 | −1.019 | 0.0131 |
| Our DFT code | r2scan+rvv10 (spin) | 500 | Co2Sn8N4S4O24 | 16.026 | 32 | −77343.27339 | 4.6995 5.2618 | −0.983 | 0.0125 |
| Our DFT code | r2scan+rvv10 (spin) | 500 | Co2Sn8N4S4O24 | 16.297 | 32 | −77343.33918 | 4.4846 5.0931 |  | 0.0632 |
| Our DFT code | r2scan+rvv10 (spin) | 500 | Co2Sn8N4S4O24 | 16.297 | 32 | −77343.44748 | 4.5310 5.1080 | −0.954 | 0.0267 |
| Our DFT code | r2scan+rvv10 (spin) | 500 | Co2Sn8N4S4O24 | 16.297 | 32 | −77343.44860 | 4.5348 5.1100 | −0.930 | 0.0038 |
| Our DFT code | r2scan+rvv10 (spin) | 500 | Co2Sn8N4S4O24 | 16.555 | 32 | −77343.50889 | 4.3184 4.9335 | −1.192 | 0.0016 |
| Our DFT code | r2scan+rvv10 (spin) | 500 | Co2Sn8N4S4O24 | 16.534 | 32 | −77343.55945 | 4.3045 4.9454 | −1.224 | 0.0116 |
| Our DFT code | r2scan+rvv10 (spin) | 500 | Co2Sn8N4S4O24 | 16.235 | 32 | −77343.58989 | 4.5120 5.1568 | −1.096 | 0.0044 |
| Our DFT code | r2scan+rvv10 (spin) | 500 | Co2Sn8N4S4O24 | 15.778 | 32 | −77343.61144 | 4.8453 5.4945 | −0.952 | 0.0113 |
| Our DFT code | r2scan+rvv10 (spin) | 500 | Co2Sn8N4S4O24 | 15.334 | 32 | −77343.70359 | 5.1971 5.8346 | −1.138 | 0.0111 |
| Our DFT code | r2scan+rvv10 (spin) | 500 | Co2Sn8N4S4O24 | 14.744 | 32 | −77343.78399 | 5.6723 6.3153 | −1.101 | 0.0058 |
| Our DFT code | r2scan+rvv10 (spin) | 500 | Co2Sn8N4S4O24 | 14.180 | 32 | −77343.83868 | 6.1674 6.8215 | −0.809 | 0.0082 |
| Our DFT code | r2scan+rvv10 (spin) | 500 | Co2Sn8N4S4O24 | 14.547 | 32 | −77343.03960 | 5.6857 6.2040 | −5.815 | 0.0106 |
| Our DFT code | r2scan+rvv10 (spin) | 500 | Co2Sn8N4S4O24 | 14.627 | 32 | −77341.84721 | 5.5695 6.1074 | −6.120 | 0.0135 |
| Our DFT code | r2scan+rvv10 (spin) | 500 | Co2Sn8N4S4O24 | 14.678 | 32 | −77341.84779 | 5.5242 6.0611 | −6.175 | 0.0092 |

Further known sources of error: the choice of spin order or orbital filling.
